# Phonons of K2CaBr4 in DFT: K16CaPb11Br32O4

Calculated with VASP (r²SCAN+rVV10) and phonopy.

## The displacements

| Run | Atom | Displacement (Å) | Energy above the undisplaced cell (meV) | Restoring force over displacement (eV/Å²) | Electronic steps |
| --- | --- | --- | --- | --- | --- |
| 1 | K 1 | −0.0135 0.0000 −0.0148 | 0.59 | 2.382 | 12 |
| 2 | K 1 | 0.0000 −0.0200 0.0000 | 0.30 | 1.153 | 9 |
| 3 | Ca 17 | −0.0135 0.0000 −0.0148 | 0.85 | 4.210 | 9 |
| 4 | Ca 17 | 0.0000 −0.0200 0.0000 | 1.18 | 5.922 | 8 |
| 5 | Br 25 | −0.0135 0.0000 −0.0148 | 0.45 | 2.522 | 12 |
| 6 | Br 25 | 0.0000 −0.0200 0.0000 | 0.81 | 3.572 | 12 |
| 7 | Br 41 | −0.0135 0.0000 −0.0148 | 0.45 | 2.576 | 8 |
| 8 | Br 41 | 0.0000 −0.0200 0.0000 | 0.29 | 1.745 | 12 |
| 9 | K 1 | 0.0135 0.0000 0.0148 | 0.37 | 2.378 | 8 |
| 10 | K 1 | 0.0000 0.0200 0.0000 | 0.19 | 1.344 | 9 |
| 11 | Br 25 | 0.0135 0.0000 0.0148 | 0.59 | 2.631 | 12 |
| 12 | Br 25 | 0.0000 0.0200 0.0000 | 0.64 | 3.722 | 12 |
| 13 | Br 41 | 0.0135 0.0000 0.0148 | 0.61 | 2.682 | 9 |
| 14 | Br 41 | 0.0000 0.0200 0.0000 | 0.41 | 1.810 | 12 |
| 15 | Ca 17 | 0.0135 0.0000 0.0148 | 0.85 | 4.210 | 12 |
| 16 | Ca 17 | 0.0000 0.0200 0.0000 | 1.18 | 5.927 | 8 |

## The run that the report quotes

```
DAV:   2    -0.762056260778E+03    0.53376E-01   -0.91197E-01   912   0.382E+00    0.276E+00
DAV:   3    -0.762033802868E+03    0.22458E-01   -0.79838E-02   928   0.783E-01    0.214E+00
DAV:   4    -0.762026984288E+03    0.68186E-02   -0.16469E-02   936   0.309E-01    0.954E-01
DAV:   5    -0.762025397182E+03    0.15871E-02   -0.24267E-02   880   0.349E-01    0.317E-01
DAV:   6    -0.762025523403E+03   -0.12622E-03   -0.25289E-03   840   0.180E-01    0.449E-02
DAV:   7    -0.762025536680E+03   -0.13277E-04   -0.84210E-05   872   0.311E-02    0.560E-02
DAV:   8    -0.762025537860E+03   -0.11803E-05   -0.49473E-06   528   0.849E-03
   1 F= -.76202554E+03 E0= -.76202554E+03  d E =-.686843E-11
```

```
  FREE ENERGIE OF THE ION-ELECTRON SYSTEM (eV)
  ---------------------------------------------------
  free  energy   TOTEN  =      -762.02553786 eV

  energy  without entropy=     -762.02553786  energy(sigma->0) =     -762.02553786
 POSITION                                       TOTAL-FORCE (eV/Angst)
 -----------------------------------------------------------------------------------
     -0.68068     -2.35983     -6.66288         0.007775      0.002931     -0.000030
     -0.68068     -2.35983     -2.22096         0.005460      0.006190     -0.003517
     -0.68068     -2.35983    -15.54671         0.005460      0.006190      0.003517
     -0.68068     -2.35983    -11.10479         0.007775      0.002931      0.000030
      0.68068    -10.74985    -15.54671        -0.009806      0.000965     -0.003452
      0.68068    -10.74985    -11.10479        -0.007544     -0.002249     -0.000029
      0.68068    -10.74985     -6.66288        -0.007544     -0.002249      0.000029
      0.68068    -10.74985     -2.22096        -0.009806      0.000965      0.003452
     -4.72006     -4.19501     -6.66288         0.010747     -0.003681      0.003171
      3.35871     -4.19501    -11.10479         0.006855     -0.002682     -0.000306
      3.35871     -4.19501     -6.66288         0.006855     -0.002682      0.000306
     -4.72006     -4.19501    -11.10479         0.010747     -0.003681     -0.003171
     -3.35871     -8.91467     -6.66288        -0.008475      0.002582     -0.000262
      4.72006     -8.91467    -11.10479        -0.004624      0.001596      0.003147
      4.72006     -8.91467     -6.66288        -0.004624      0.001596     -0.003147
     -3.35871     -8.91467    -11.10479        -0.008475      0.002582      0.000262
      0.00000     -6.53484      0.00000        -0.022593     -0.118537      0.000000
      0.00000     -6.55484    -13.32575         0.002544     -0.003759     -0.000025
      0.00000     -6.55484     -8.88383         0.000217     -0.001309      0.000000
      0.00000     -6.55484     -4.44192         0.002544     -0.003759      0.000025
     -4.03939      0.00000     -8.88383         0.000409      0.004156      0.000000
     -4.03939      0.00000     -4.44192         0.000630      0.001902      0.001134
      4.03939      0.00000     -8.88383         0.000205      0.004001      0.000000
      4.03939      0.00000     -4.44192         0.000630      0.001902     -0.001134
     -2.98899     -2.63755     -8.88383        -0.005918      0.003260      0.000000
     -2.98899     -2.63755     -4.44192        -0.004317      0.003735     -0.000010
      5.08978     -2.63755     -8.88383        -0.002343      0.002308      0.000000
     -2.98899     -2.63755    -13.32575        -0.004317      0.003735      0.000010
     -5.08978    -10.47213     -8.88383         0.006560     -0.006833      0.000000
      2.98899    -10.47213    -13.32575         0.004600     -0.005456      0.000021
      2.98899    -10.47213     -8.88383         0.003049     -0.005925     -0.000000
      2.98899    -10.47213     -4.44192         0.004600     -0.005456     -0.000021
     -7.02838     -3.91729     -8.88383         0.012473      0.041806      0.000000
      1.05039     -3.91729    -13.32575        -0.004656     -0.003537     -0.001298
      1.05039     -3.91729     -8.88383        -0.004272     -0.004173      0.000000
      1.05039     -3.91729     -4.44192        -0.004656     -0.003537      0.001298
     -1.05039     -9.19239     -8.88383         0.004632      0.005095     -0.000000
     -1.05039     -9.19239     -4.44192         0.004243      0.005678     -0.001268
      7.02838     -9.19239     -8.88383         0.019653      0.047169      0.000000
     -1.05039     -9.19239    -13.32575         0.004243      0.005678      0.001268
     -1.83017     -5.89048     -6.66288        -0.006140     -0.001670      0.000072
     -1.83017     -5.89048     -2.22096        -0.009703      0.004754     -0.003797
     -1.83017     -5.89048    -15.54671        -0.009703      0.004754      0.003797
     -1.83017     -5.89048    -11.10479        -0.006140     -0.001670     -0.000072
      1.83017     -7.21920    -15.54671         0.002152      0.009970     -0.003805
      1.83017     -7.21920    -11.10479         0.005734      0.003444      0.000122
      1.83017     -7.21920     -6.66288         0.005734      0.003444     -0.000122
      1.83017     -7.21920     -2.22096         0.002152      0.009970      0.003805
     -2.20921    -12.44532     -6.66288         0.005830     -0.003407     -0.000103
      5.86956    -12.44532    -11.10479         0.005309     -0.004807     -0.000819
      5.86956    -12.44532     -6.66288         0.005309     -0.004807      0.000819
     -2.20921    -12.44532    -11.10479         0.005830     -0.003407      0.000103
     -5.86956     -0.66436     -6.66288        -0.006595      0.000283     -0.000799
      2.20921     -0.66436    -11.10479        -0.006056      0.001710     -0.000072
      2.20921     -0.66436     -6.66288        -0.006056      0.001710      0.000072
     -5.86956     -0.66436    -11.10479        -0.006595      0.000283      0.000799
 -----------------------------------------------------------------------------------
    total drift:                               -0.000077      0.000102     -0.000000
```

## Frequencies at the wave vectors that the supercell holds, in THz

(0.500, 0.000, 0.000): 0.94 1.42 1.48 1.70 1.77 1.79 1.85 1.88 1.98 2.04 2.06 2.07 2.19 2.24 2.33 2.41 2.54 2.68 2.76 2.76 2.96 3.01 3.04 3.26 3.32 3.47 3.50 3.67 3.71 3.76 4.30 4.30 4.32 4.43 4.43 4.45 4.48 4.51 6.10 6.15 6.57 6.86

(−0.250, 0.500, 0.000): 1.14 1.14 1.27 1.27 1.46 1.46 1.64 1.64 1.76 1.76 1.99 1.99 2.38 2.38 2.41 2.41 2.64 2.64 2.81 2.81 3.07 3.07 3.14 3.14 3.27 3.27 3.59 3.59 3.97 3.97 4.18 4.18 4.32 4.32 4.36 4.36 5.15 5.15 5.63 5.63 6.84 6.84

Further known sources of error: the electrons' incomplete convergence.
